# Phonons of BaBr2 in DFT: BaCaPb4Br2O5

Calculated with VASP (r²SCAN+rVV10) and phonopy.

## The displacements

| Run | Atom | Displacement (Å) | Energy above the undisplaced cell (meV) | Restoring force over displacement (eV/Å²) | Electronic steps |
| --- | --- | --- | --- | --- | --- |
| 1 | Br 1 | 0.0128 0.0154 0.0000 | 0.41 | 2.006 | 10 |
| 2 | Br 1 | −0.0128 0.0000 0.0154 | 0.41 | 2.313 | 10 |
| 3 | Br 17 | 0.0128 0.0154 0.0000 | 0.80 | 3.288 | 10 |
| 4 | Br 17 | −0.0128 0.0000 0.0154 | 0.19 | 3.643 | 10 |
| 5 | Ba 33 | 0.0128 0.0154 0.0000 | 0.67 | 3.610 | 10 |
| 6 | Ba 33 | −0.0128 0.0000 0.0154 | 0.75 | 2.896 | 9 |
| 7 | Br 1 | −0.0128 −0.0154 0.0000 | 0.41 | 2.054 | 10 |
| 8 | Br 1 | 0.0128 0.0000 −0.0154 | 0.53 | 2.387 | 9 |
| 9 | Br 17 | −0.0128 −0.0154 0.0000 | 0.52 | 3.294 | 10 |
| 10 | Br 17 | 0.0128 0.0000 −0.0154 | 1.25 | 3.560 | 9 |
| 11 | Ba 33 | −0.0128 −0.0154 0.0000 | 0.77 | 3.581 | 10 |
| 12 | Ba 33 | 0.0128 0.0000 −0.0154 | 0.41 | 2.880 | 10 |

## The run that the report quotes

```
DAV:   4    -0.978332133965E+03   -0.46191E-02   -0.66579E-02   656   0.636E-01    0.301E-01
DAV:   5    -0.978331962823E+03    0.17114E-03   -0.31375E-03   632   0.169E-01    0.144E-01
DAV:   6    -0.978332006702E+03   -0.43879E-04   -0.11234E-03   640   0.696E-02    0.304E-02
DAV:   7    -0.978332024829E+03   -0.18127E-04   -0.22387E-04   760   0.318E-02    0.164E-02
DAV:   8    -0.978332026877E+03   -0.20478E-05   -0.69895E-05   640   0.173E-02    0.984E-03
DAV:   9    -0.978332023937E+03    0.29394E-05   -0.16888E-05   576   0.941E-03    0.317E-03
DAV:  10    -0.978332024791E+03   -0.85395E-06   -0.16079E-06   368   0.457E-03
   1 F= -.97833202E+03 E0= -.97833202E+03  d E =-.540951E-19
```

```
  FREE ENERGIE OF THE ION-ELECTRON SYSTEM (eV)
  ---------------------------------------------------
  free  energy   TOTEN  =      -978.33202479 eV

  energy  without entropy=     -978.33202479  energy(sigma->0) =     -978.33202479
 POSITION                                       TOTAL-FORCE (eV/Angst)
 -----------------------------------------------------------------------------------
     -3.88229      6.17035      1.68998        -0.005989     -0.006689      0.003355
      4.36050     11.10662      1.68998        -0.000680     -0.000832      0.002867
     -3.88229     16.04290      1.68998        -0.000680      0.000832      0.002867
     -3.88229     11.10662      1.68998        -0.005989      0.006689      0.003355
     -4.36050      8.63848      8.23595        -0.000646      0.000000     -0.002455
     -4.36050      3.70221      8.23595         0.000389     -0.000161     -0.002897
    -12.60329      8.63848      8.23595         0.000839      0.000000     -0.004080
     -4.36050     13.57476      8.23595         0.000389      0.000161     -0.002897
      0.23911     16.04290      3.27299        -0.000535      0.000171     -0.002780
      0.23911     11.10662      3.27299         0.002086      0.002661     -0.001832
      0.23911      6.17035      3.27299         0.002086     -0.002661     -0.001832
     -8.00368     11.10662      3.27299        -0.000535     -0.000171     -0.002780
     -0.23911      8.63848      6.65294         0.001413      0.000000      0.004522
     -8.48190     13.57476      6.65294         0.000248     -0.000638      0.003595
     -8.48190      8.63848      6.65294        -0.001309      0.000000      0.008243
     -8.48190      3.70221      6.65294         0.000248      0.000638      0.003595
     -1.19667      8.63848      0.69984         0.028073     -0.000000     -0.036765
     -1.18390      3.70221      0.68445        -0.010896      0.000315      0.024992
     -1.18390     18.51104      0.68445        -0.011161     -0.000000      0.025825
     -1.18390     13.57476      0.68445        -0.010896     -0.000315      0.024992
     -7.05890      6.17035      9.24148         0.004548      0.007742     -0.022503
     -7.05890      1.23407      9.24148         0.010737      0.000200     -0.025737
     -7.05890     16.04290      9.24148         0.010737     -0.000200     -0.025737
     -7.05890     11.10662      9.24148         0.004548     -0.007742     -0.022503
     -5.30529      8.63848      4.27851        -0.012782     -0.000000     -0.024624
     -5.30529      3.70221      4.27851        -0.010832     -0.000097     -0.025127
      2.93750      8.63848      4.27851        -0.010383     -0.000000     -0.026611
     -5.30529     13.57476      4.27851        -0.010832      0.000097     -0.025127
     -2.93750      6.17035      5.64742         0.010101     -0.001754      0.027033
    -11.18029     11.10662      5.64742         0.011140     -0.000265      0.026163
     -2.93750     16.04290      5.64742         0.011140      0.000265      0.026163
     -2.93750     11.10662      5.64742         0.010101      0.001754      0.027033
    -10.31492     16.04290      8.73733         0.004351      0.000295     -0.008185
    -10.31492     11.10662      8.73733         0.003936     -0.005626     -0.000715
    -10.31492      6.17035      8.73733         0.003936      0.005626     -0.000715
     -2.07213     11.10662      8.73733         0.004351     -0.000295     -0.008185
     -6.17066      8.63848      1.18860        -0.001831      0.000000      0.008027
      2.07213     13.57476      1.18860        -0.003045      0.001749      0.008944
      2.07213      8.63848      1.18860        -0.015805     -0.000000      0.008802
      2.07213      3.70221      1.18860        -0.003045     -0.001749      0.008944
     -6.19353      6.17035      6.15157         0.005528     -0.000447      0.004997
      2.04926     11.10662      6.15157         0.002764     -0.000152      0.006799
     -6.19353     16.04290      6.15157         0.002764      0.000152      0.006799
     -6.19353     11.10662      6.15157         0.005528      0.000447      0.004997
     -2.04926      8.63848      3.77437        -0.012290     -0.000000      0.024372
     -2.04926      3.70221      3.77437        -0.003925      0.001665     -0.007498
    -10.29206      8.63848      3.77437        -0.003971     -0.000000     -0.008196
     -2.04926     13.57476      3.77437        -0.003925     -0.001665     -0.007498
 -----------------------------------------------------------------------------------
    total drift:                               -0.000144      0.000000      0.000231
```

## Frequencies at the wave vectors that the supercell holds, in THz

(−0.250, 0.500, 0.500): 1.08 1.08 1.27 1.27 1.40 1.40 1.44 1.44 1.92 1.92 2.06 2.06 2.28 2.28 2.41 2.41 2.57 2.57 2.63 2.63 2.81 2.81 2.87 2.87 3.22 3.22 3.46 3.46 3.70 3.70 3.98 3.98 4.10 4.10 4.25 4.25

(0.500, 0.000, 0.000): 1.24 1.24 1.50 1.50 1.59 1.59 1.63 1.63 1.96 1.96 2.02 2.02 2.19 2.19 2.42 2.42 2.47 2.47 2.68 2.68 2.76 2.76 2.98 2.98 3.16 3.16 3.31 3.31 3.85 3.85 3.93 3.93 3.98 3.98 4.05 4.05

Further known sources of error: the mesh of k-points or wave vectors.
